# Excerpts of the DFT runs: Cr2Se2O7

Calculated with VASP (r²SCAN+rVV10).

The nominal charges in Cr2Se2O7 are Cr +3, Se +4 and O -2.

VASP, the last line of OSZICAR for every state that had DFT:
polymorph S1, state S1, 22 atoms: 1 F= -.23747340E+03 E0= -.23747340E+03  d E =-.394538E-23  mag=    12.0004
    E0 / atoms = -237.47340 / 22 = -10.79425 eV
polymorph S2, state S2, 22 atoms: 1 F= -.23738843E+03 E0= -.23738843E+03  d E =-.238815E-26  mag=    12.0003
    E0 / atoms = -237.38843 / 22 = -10.79038 eV
polymorph S5, state S5, 22 atoms: 1 F= -.23728400E+03 E0= -.23728400E+03  d E =-.805461E-54  mag=    12.0002
    E0 / atoms = -237.28400 / 22 = -10.78564 eV
polymorph S4, state S4, 22 atoms: 1 F= -.23724319E+03 E0= -.23724319E+03  d E =-.398900E-13  mag=    12.0003
    E0 / atoms = -237.24319 / 22 = -10.78378 eV
polymorph S7, state S7, 22 atoms: 1 F= -.23723863E+03 E0= -.23723863E+03  d E =-.160501E-75  mag=    12.0002
    E0 / atoms = -237.23863 / 22 = -10.78357 eV
polymorph S3, state S3, 22 atoms: 1 F= -.23717514E+03 E0= -.23717514E+03  d E =-.129144E-71  mag=    12.0002
    E0 / atoms = -237.17514 / 22 = -10.78069 eV
polymorph S12, state S12, 22 atoms: 1 F= -.23716078E+03 E0= -.23716078E+03  d E =-.320840E-15  mag=    12.0002
    E0 / atoms = -237.16078 / 22 = -10.78004 eV
polymorph S31, state S31, 22 atoms: 1 F= -.23683760E+03 E0= -.23683760E+03  d E =-.564983E-26  mag=    11.9997
    E0 / atoms = -236.83760 / 22 = -10.76535 eV

VASP's OSZICAR for state S1:
       N       E                     dE             d eps       ncg     rms          rms(c)
DAV:   1     0.399669072566E+04    0.39967E+04   -0.78129E+04 15204   0.205E+03
DAV:   2     0.579749479424E+03   -0.34169E+04   -0.32701E+04 19063   0.111E+03
DAV:   3    -0.174685818376E+03   -0.75444E+03   -0.69596E+03 25018   0.553E+02
DAV:   4    -0.311564013968E+03   -0.13688E+03   -0.12876E+03 26480   0.302E+02
DAV:   5    -0.330230978675E+03   -0.18667E+02   -0.17684E+02 26328   0.937E+01
DAV:   6    -0.333368225772E+03   -0.31372E+01   -0.29187E+01 26528   0.383E+01    0.517E+01
DAV:   7    -0.239169957009E+03    0.94198E+02   -0.96497E+01 24472   0.116E+02    0.250E+01
DAV:   8    -0.237191091137E+03    0.19789E+01   -0.26815E+01 26192   0.418E+01    0.193E+01
DAV:   9    -0.237164605893E+03    0.26485E-01   -0.50943E+00 26976   0.184E+01    0.134E+01
DAV:  10    -0.237365038860E+03   -0.20043E+00   -0.29968E+00 25576   0.165E+01    0.500E+00
DAV:  11    -0.237494942432E+03   -0.12990E+00   -0.75529E-01 25728   0.679E+00    0.178E+00
DAV:  12    -0.237468686323E+03    0.26256E-01   -0.12985E-01 26936   0.329E+00    0.989E-01
DAV:  13    -0.237473537813E+03   -0.48515E-02   -0.44535E-02 26304   0.173E+00    0.410E-01
DAV:  14    -0.237472816852E+03    0.72096E-03   -0.56875E-03 25712   0.117E+00    0.224E-01
DAV:  15    -0.237473215104E+03   -0.39825E-03   -0.24826E-03 26195   0.402E-01    0.111E-01
DAV:  16    -0.237473361560E+03   -0.14646E-03   -0.40203E-04 26152   0.322E-01    0.436E-02
DAV:  17    -0.237473402547E+03   -0.40987E-04   -0.90018E-05 22040   0.887E-02    0.292E-02
DAV:  18    -0.237473404948E+03   -0.24013E-05   -0.97472E-06 12448   0.497E-02
   1 F= -.23747340E+03 E0= -.23747340E+03  d E =-.394538E-23  mag=    12.0004

VASP's OUTCAR for state S1, positions and forces, with the atoms in the order O O O O O O O O O O O O O O Cr Cr Cr Cr Se Se Se Se:
 POSITION                                       TOTAL-FORCE (eV/Angst)
 -----------------------------------------------------------------------------------
      4.14491      4.65773      6.16339        -0.003314      0.002026     -0.008360
      3.49650      4.54060      1.33483         0.003314     -0.002026      0.008360
      1.01617      6.15150      1.87285         0.002593     -0.008309      0.002522
      2.71404      2.78575      3.15508         0.005999     -0.000039      0.008870
      0.98917      3.19028      1.05116        -0.006276      0.005175      0.002371
      4.30763      7.41125      6.75555        -0.020267     -0.008813      0.017739
      2.34462      5.24738      4.12611        -0.024868     -0.000079     -0.006702
      2.55216      7.96906      4.68082         0.004288      0.001830     -0.008172
      5.08926      1.22927      2.81741        -0.004288     -0.001830      0.008172
      5.29679      3.95095      3.37211         0.024868      0.000079      0.006702
      3.33379      1.78708      0.74268         0.020267      0.008813     -0.017739
      6.65225      6.00805      6.44707         0.006276     -0.005175     -0.002371
      4.92738      6.41258      4.34315        -0.005999      0.000039     -0.008870
      6.62524      3.04683      5.62537        -0.002593      0.008309     -0.002522
      4.36162      2.85943      2.10355        -0.001450     -0.004940      0.001722
      3.27980      6.33890      5.39468         0.001450      0.004940     -0.001722
      1.80245      4.44408      2.47184         0.009434     -0.001947     -0.020386
      5.83897      4.75425      5.02639        -0.009434      0.001947      0.020386
      2.84102      2.30285      4.86028        -0.010726      0.000014     -0.003455
      4.80040      6.89548      2.63795         0.010726     -0.000014      0.003455
      1.74602      1.86691      0.21473        -0.010937     -0.022209      0.009431
      5.89539      7.33142      7.28349         0.010937      0.022209     -0.009431
 -----------------------------------------------------------------------------------
    total drift:                               -0.000000     -0.000000     -0.000000
